# Thermal expansion and heat capacity: Sn2B2OF8, polymorph F1

The nominal charges in Sn2B2OF8 are Sn +2, B +3, O -2 and F -1.

Thermal expansion and heat capacity of polymorph F1, from harmonic phonons in the learned potential
Polymorph F1's values are those of ordering S3 (P1, 26 atoms) alone. It stands for 100% of the weight at 300 K, which is its own and that of any other orderings that weren't calculated and are assigned to it. It is periodic, so disorder among the sites isn't included.
| At 300 K | Value | Error bar | The bar covers |
| --- | --- | --- | --- |
| Volume expansion, first order (10⁻⁶/K) | 88.6 | ±9.4 | supercell, mesh and strain; the two theories |
| Volume expansion, quasi-harmonic over volume (10⁻⁶/K) | 98.0 | ±17.0 | the two theories; the fit's range |
| Grüneisen parameter, αBV/Cv | 0.69 | ±0.07 | supercell, mesh and strain; the two theories |
| Cp (J/(K mol of atoms)) | 18.44 | ±0.08 | supercell, mesh and strain; the expansion's bar |
| Vibrational entropy (J/(K mol of atoms)) | 23.82 | ±0.02 | supercell, mesh and strain |
| Static bulk modulus (GPa) | 17.1 | ±0.1 | supercell, mesh and strain |
| Bulk modulus, quasi-harmonic over volume (GPa) | 13.9 | ±1.0 | the fit's range |
| Cp (J/(g K)) | 0.561 | ±0.002 | supercell, mesh and strain; the expansion's bar |
| Debye temperature of the hot limit, from the mean square frequency (K) | 987 | not calculated | nothing |

Linear expansion of F1 at 300 K, to first order (10⁻⁶/K)
| Run | Along a | Along b | Along c | Least principal value | Middle | Greatest |
| --- | --- | --- | --- | --- | --- | --- |
| Main | 24.1 | 28.6 | 28.3 | 15.0 | 24.4 | 49.2 |
| Repeated with other settings | 26.8 | 27.6 | 28.3 | 16.3 | 25.2 | 47.8 |

Against temperature
| T (K) | Volume expansion, first order (10⁻⁶/K) | Volume expansion, quasi-harmonic over volume (10⁻⁶/K) | Cp, first order (J/(g K)) | Bulk modulus, quasi-harmonic over volume (GPa) |
| --- | --- | --- | --- | --- |
| 100 | 76.4 | 79.0 | 0.301 | 16.0 |
| 200 | 85.7 | 91.7 | 0.464 | 15.0 |
| 300 | 88.6 | 98.0 | 0.561 | 13.9 |
| 400 | 90.0 | 102.7 | 0.626 | 13.0 |
| 600 | 91.3 | 109.3 | 0.701 | 11.3 |

Sources of the error bar on the first-order volume expansion of F1, added in quadrature
| Source | Arithmetic | Change (10⁻⁶/K) |
| --- | --- | --- |
| supercell, mesh and strain | 89.26 − 88.57 | 0.69 |
| the two theories | 97.98 − 88.57 | 9.41 |

Limits and warnings
No bar covers anharmonicity beyond the quasi-harmonic level or the functional's error.
With the force constants interpolated between the supercell's own wave vectors, F1 has imaginary modes down to 0.33i THz, which are left out of any sum that meets them. At q = (0, 1/8, 0) in the conventional cell's reciprocal axes, interpolation gives 0.33i THz, and a supercell that holds that wave vector gives 0.35 THz. So that mode is an artefact of the interpolation. False softness tends to overstate the atoms' thermal motion, and makes other values that hang on the lowest modes less sure.
In F1 41% of the rms force at 600 K isn't harmonic, so its values at that temperature and above are rough.
No separate long-range electric term is added to the phonons, so the splitting of longitudinal from transverse optical modes is missing at Γ and rough near it.
Values above room temperature assume that the phase survives.

Wall time and hardware
The relaxation and the phonons at rest, under strain and at each volume, with their tests, in the learned potential, for F1 (26 atoms in the cell): 108 s on one H100 and 20 CPU cores, both shared with up to five other calculations.


The route over volume fits a parabola to the phonons' free energy and entropy. On the same volumes, other polynomials give:
| T (K) | Fit | Volume expansion (10⁻⁶/K) | Bulk modulus (GPa) |
| --- | --- | --- | --- |
| 600 | Parabola, as above | 109.3 | 11.3 |
| 600 | Cubic | 61.7 | 18.4 |
| 600 | Quartic | 54.2 | 20.9 |
So these quasi-harmonic values hang on the fit's order, which no bar covers. The higher orders also follow the noise more, so they
  don't replace the parabola's.

Further known sources of error: the form of the fit or interpolation.